# A search for the first reaction for F2-1: YScAl16Hg2O28

Its self-consistent runs, the preliminary ones and those for corrections included. Energies and band edges depend on the cutoff and k-points, and different programs and functionals share no zero
| Program | Functional | Cutoff (eV) | Cell | Å³/atom | k-points | Energy (eV) | Pressure (GPa) | Largest force (eV/Å) |
| --- | --- | --- | --- | --- | --- | --- | --- | --- |
| VASP | r2scan+rvv10 (spin) | 500 | Al4O6 | 8.514 | 13 | −95.09788 |  | 0.0292 |
| VASP | r2scan+rvv10 | 600 | Al4O6 | 8.441 | 10 | −95.10422 | 0.030 | 0.0027 |
| VASP | r2scan+rvv10 | 600 | Al4O6 | 8.441 | 32 | −95.10554 | 0.064 | 0.0028 |
| VASP | r2scan+rvv10 (spin) | 500 | Hg4O4 | 16.745 | 16 | −221.33204 |  | 0.0650 |
| VASP | r2scan+rvv10 | 600 | Hg4O4 | 16.084 | 10 | −221.40338 | 0.040 | 0.0021 |
| VASP | r2scan+rvv10 | 600 | Hg4O4 | 16.084 | 36 | −221.39152 | 0.082 | 0.0040 |
| VASP | r2scan+rvv10 (spin) | 500 | Sc6Al2O12 | 11.014 | 6 | −239.67618 |  | 0.1189 |
| VASP | r2scan+rvv10 | 600 | Sc6Al2O12 | 10.898 | 6 | −239.73476 | 0.063 | 0.0097 |
| VASP | r2scan+rvv10 | 600 | Sc6Al2O12 | 10.898 | 20 | −239.73561 | 0.031 | 0.0108 |
| VASP | r2scan+rvv10 (spin) | 500 | Y12Al20O48 | 10.815 | 3 | −942.41381 |  | 0.0539 |
| VASP | r2scan+rvv10 | 600 | Y12Al20O48 | 10.757 | 3 | −942.42370 | 0.024 | 0.0019 |
| VASP | r2scan+rvv10 | 600 | Y12Al20O48 | 10.757 | 4 | −942.42467 | 0.025 | 0.0017 |
| VASP | r2scan+rvv10 | 600 | C1O2 | 650.000 | 1 | −25.19194 | −0.000 | 0.0065 |
| VASP | r2scan+rvv10 | 600 | C1O2 | 650.000 | 1 | −25.19194 | −0.000 | 0.0066 |
| VASP | r2scan+rvv10 (spin) | 500 | C4O8 | 17.268 | 4 | −101.83379 |  | 0.3835 |
| VASP | r2scan+rvv10 | 600 | C4O8 | 13.412 | 4 | −102.13509 | −0.075 | 0.0238 |
| VASP | r2scan+rvv10 | 600 | C4O8 | 13.446 | 4 | −102.13466 | −0.008 | 0.0006 |
| VASP | r2scan+rvv10 | 600 | C4O8 | 13.446 | 15 | −102.13500 | −0.185 | 0.0004 |
| VASP | r2scan+rvv10 (spin) | 500 | C4O8 | 14.733 | 6 | −102.00402 |  | 0.3249 |
| VASP | r2scan+rvv10 | 600 | C4O8 | 13.441 | 4 | −102.13432 | −0.039 | 0.0099 |
| VASP | r2scan+rvv10 | 600 | C4O8 | 13.441 | 15 | −102.13514 | −0.208 | 0.0097 |
| VASP | r2scan+rvv10 (spin) | 500 | C2O4 | 14.759 | 18 | −50.96311 |  | 0.3321 |
| VASP | r2scan+rvv10 | 600 | C2O4 | 13.429 | 15 | −51.01568 | −0.078 | 0.0307 |
| VASP | r2scan+rvv10 | 600 | C2O4 | 13.429 | 60 | −51.01582 | −0.233 | 0.0301 |
| VASP | r2scan+rvv10 (spin) | 500 | Y4C6O18 | 13.573 | 4 | −312.01141 |  | 0.2056 |
| VASP | r2scan+rvv10 | 600 | Y4C6O18 | 13.393 | 3 | −312.12092 | 0.003 | 0.0143 |
| VASP | r2scan+rvv10 | 600 | Y4C6O18 | 13.393 | 8 | −312.12041 | −0.165 | 0.0147 |
